# The study of a defect in HSE06 for F1-1: Na2Li3In2Cu3Ag2Sn4S2O12

Its self-consistent runs, the preliminary ones and those for corrections included. Energies and band edges depend on the cutoff and k-points, and different programs and functionals share no zero. A gap that is reported also takes in k-points off these meshes
| Program | Functional | Cutoff (eV) | Cell | Å³/atom | k-points | Energy (eV) | Band edges on its mesh (eV) | Pressure (GPa) | Largest force (eV/Å) |
| --- | --- | --- | --- | --- | --- | --- | --- | --- | --- |
| Our DFT code | r2scan+rvv10 | 500 | Na2Li3Ag2Cu3In2Sn4O12S2 | 14.093 | 16 | −82693.79760 | 9.1447 9.9539 | −0.175 | 0.0689 |
| Our DFT code | r2scan+rvv10 | 500 | Na2Li3Ag2Cu3In2Sn4O12S2 | 14.077 | 26 | −82693.80006 | 9.1704 9.8615 | 0.001 | 0.0027 |
| Our DFT code | r2scan+rvv10 | 500 | Na2Li3Ag2Cu3In2Sn4O12S2 | 14.077 | 52 | −82693.79966 | 9.1705 9.8615 | 0.001 | 0.0032 |
| Our DFT code | r2scan+rvv10 | 500 | Na2Li3Ag2Cu3In2Sn4O12S2 | 14.077 | 50 | −82693.80015 | 9.1703 9.9007 | 0.001 | 0.0027 |
| Our DFT code | r2scan (the frozen core as stored) | 500 | Na2Li3Ag2Cu3In2Sn4O12S2 | 14.077 | 16 | −82717.36421 | 9.2080 10.0086 | 1.148 | 0.0309 |
| Our DFT code | r2scan (the frozen core as stored) | 500 | Na2Li3Ag2Cu3In2Sn4O12S2 | 14.077 | 50 | −82717.36318 | 9.2081 9.9468 | 1.148 | 0.0310 |
| Our DFT code | r2scan (the frozen core as stored) | 500 | Na2Li3Ag2Cu3In2Sn4O12S2 | 14.077 | 50 | −82717.36318 | 9.2081 9.9468 |  |  |
| Our DFT code | hse06 (the frozen core as stored) | 500 | Na2Li3Ag2Cu3In2Sn4O12S2 | 14.077 | 12 | −82583.73614 | 8.9211 10.0580 |  |  |
| Our DFT code | hse06 (U for its start only, the frozen core as stored) | 500 | Na2Li3Ag2Cu3In2Sn4O12S2 | 14.077 | 12 | −82583.73614 | 8.9211 10.0580 |  |  |
| Our DFT code | r2scan (the frozen core as stored) | 500 | Na2Li3Ag2Cu3In2Sn4O12S2 | 14.077 | 26 | −82717.36310 | 9.2081 9.9063 | 1.148 | 0.0310 |
| VASP | r2scan | 420 | Na2Li3Ag2Cu3In2Sn4O12S2 | 14.077 | 26 | −363.06426 |  | 0.072 | 0.1101 |
| VASP | r2scan+rvv10 | 420 | Na2Li3Ag2Cu3In2Sn4O12S2 | 14.077 | 26 | −356.23466 |  | −0.967 | 0.1008 |
| Our DFT code | r2scan | 500 | Na2Li3Ag2Cu3In2Sn4O12S2 | 14.077 | 16 | −82717.41381 | 9.2081 10.0096 | 1.135 | 0.0289 |
| Our DFT code | r2scan | 500 | Na2Li3Ag2Cu3In2Sn4O12S2 | 14.077 | 50 | −82717.41279 | 9.2082 9.9479 | 1.135 | 0.0284 |
| Our DFT code | r2scan | 500 | Na2Li3Ag2Cu3In2Sn4O12S2 | 14.077 | 28 | −82717.41275 | 9.2082 9.9479 |  |  |
| Our DFT code | r2scan | 500 | Na2Li3Ag2Cu3In2Sn4O12S2 | 14.077 | 50 | −82717.41279 | 9.2082 9.9479 |  |  |

Its other runs
| Program | Run | Functional | Cutoff or basis | Atoms | k-mesh | Charge | Energy (eV) | Levels round the gap (eV) |
| --- | --- | --- | --- | --- | --- | --- | --- | --- |
| VASP | supercell | pbesol | 300 eV | 60 | one point |  | −321.61738 | 4.586 4.676 5.741 6.058 |
| VASP | supercell | pbesol | 300 eV | 60 | one point | -1 | −316.29252 | 4.401 4.507 5.634 5.913 |
| VASP | supercell | pbesol | 300 eV | 60 | one point | -1 | −316.44305 | 4.383 4.472 5.641 5.934 |
| VASP | supercell | pbesol | 300 eV | 60 | one point | -1 | −316.55593 | 4.412 4.517 5.606 5.907 |
| VASP | supercell | pbesol | 300 eV | 60 | one point | +1 | −325.60364 | 3.849 4.351 4.562 5.671 |
| VASP | supercell | pbesol | 300 eV | 60 | one point | +1 | −325.60200 | 3.854 4.346 4.565 5.669 |
| VASP | supercell | pbesol | 300 eV | 60 | one point | +1 | −325.60459 | 3.865 4.371 4.577 5.671 |
| VASP | supercell | pbesol | 300 eV | 60 | one point |  | −321.09248 | 4.351 4.466 5.630 5.900; 3.944 4.407 4.571 5.653 |
| VASP | supercell | pbesol | 300 eV | 60 | one point |  | −321.09407 | 4.345 4.457 5.621 5.892; 3.940 4.400 4.563 5.645 |
| VASP | supercell | r2scan+rvv10 | 420 eV | 60 | one point |  | −712.36691 | 5.272 5.453 6.812 7.065 |
| VASP | supercell | r2scan+rvv10 | 420 eV | 60 | one point | -1 | −694.16819 | 5.066 5.254 6.618 6.851 |
| VASP | supercell distorted for a carrier | pbesol | 300 eV | 60 | one point | -1 | −316.34838 | 4.519 4.675 5.625 5.952 |
| VASP | supercell distorted for a carrier | pbesol | 300 eV | 60 | one point | -1 | −316.20728 | 4.458 4.594 5.572 5.905 |
| VASP | supercell distorted for a carrier | pbesol | 300 eV | 60 | one point | -1 | −316.29897 | 4.490 4.670 5.634 5.964 |
| VASP | supercell distorted for a carrier | pbesol | 300 eV | 60 | one point | -1 | −316.21108 | 4.491 4.615 5.618 5.932 |
| VASP | supercell | hse06 | 420 eV | 60 | one point | -1 | −359.59458 | 4.596 4.894 6.814 7.072 |
| VASP | supercell | hse06 | 420 eV | 60 | one point |  | −365.61209 | 4.811 5.101 7.018 7.288 |
| VASP | supercell | hse06 | 420 eV | 60 | one point |  | −364.82273 | 4.529 4.807 6.815 7.079; 3.955 4.686 5.436 6.885 |
